# Searches of neighbouring compositions: Au5I4Cl

DFT here is VASP in r²SCAN+rVV10. “The potential” is a learned interatomic potential.

Au4I7Cl, as DFT relaxed it:
P21; a 6.901, b 17.286, c 6.925, α 90.0, β 99.4, γ 90.0
Au 2a 0.047 0.809 0.545
Au 2a 0.465 0.565 0.968
Au 2a 0.524 0.686 0.500
Au 2a 0.052 0.937 0.050
I 2a 0.192 0.570 0.192
I 2a 0.314 0.805 0.309
I 2a 0.332 0.944 0.831
I 2a 0.273 0.686 0.749
I 2a 0.836 0.931 0.334
I 2a 0.831 0.807 0.825
I 2a 0.712 0.566 0.713
Cl 2a 0.751 0.684 0.283
Au has 4 or 5 I/Cl at 2.34–3.16 Å.

The relaxation of Au4I7Cl on the coarser k-mesh, printed by the script:
step   energy/eV  volume/Å³  force/(eV/Å)  pressure/GPa  cycles
   1  -749.97076    790.366        0.3223         1.498      11
   2  -750.00509    806.279        0.3133         1.112      11
   3  -750.08836    812.119        0.0413         0.129      11
   4  -750.09104    815.267        0.0247        -0.058      11
   5  -750.09445    814.869        0.0143        -0.006      11

VASP's OSZICAR for Au4I7Cl, on the final 4×4×2 k-mesh:
       N       E                     dE             d eps       ncg     rms          rms(c)
DAV:   1    -0.750244119674E+03   -0.75024E+03   -0.84472E+00  8916   0.108E+01    0.685E+00
DAV:   2    -0.750126894944E+03    0.11722E+00   -0.90022E-01 11096   0.105E+01    0.936E+00
DAV:   3    -0.750147335847E+03   -0.20441E-01   -0.89216E-02 10892   0.209E+00    0.120E+01
DAV:   4    -0.750160212791E+03   -0.12877E-01   -0.25581E-01 12112   0.518E+00    0.122E+00
DAV:   5    -0.750139792304E+03    0.20420E-01   -0.58022E-02 10508   0.259E+00    0.985E-01
DAV:   6    -0.750139078456E+03    0.71385E-03   -0.12716E-02 11424   0.522E-01    0.838E-01
DAV:   7    -0.750140223238E+03   -0.11448E-02   -0.83729E-04 10924   0.340E-01    0.744E-01
DAV:   8    -0.750137604323E+03    0.26189E-02   -0.57843E-03 11648   0.869E-01    0.217E-01
DAV:   9    -0.750137703897E+03   -0.99574E-04   -0.24460E-03 11552   0.246E-01    0.245E-01
DAV:  10    -0.750137728440E+03   -0.24543E-04   -0.68043E-05  8432   0.928E-02    0.209E-01
DAV:  11    -0.750137722953E+03    0.54869E-05   -0.65335E-06  4328   0.242E-02
   1 F= -.75013772E+03 E0= -.75013772E+03  d E =-.260402E-13

Au4I5Cl3, as DFT relaxed it:
P-1; a 7.130, b 8.508, c 12.699, α 90.3, β 100.3, γ 90.8
Au 1b 0.000 0.000 0.500
Au 2i 0.495 0.252 0.996
Au 1c 0.000 0.500 0.000
Au 2i 0.499 0.251 0.499
Au 1g 0.000 0.500 0.500
Au 1a 0.000 0.000 0.000
I 2i 0.797 0.131 0.123
I 2i 0.697 0.379 0.371
I 2i 0.163 0.027 0.329
I 2i 0.300 0.127 0.628
I 2i 0.189 0.371 0.871
Cl 2i 0.853 0.478 0.647
Cl 2i 0.638 0.230 0.848
Cl 2i 0.357 0.272 0.147
Au has 2 or 4 I/Cl at 2.31–2.68 Å.

The relaxation of Au4I5Cl3 on the coarser k-mesh, printed by the script:
step   energy/eV  volume/Å³  force/(eV/Å)  pressure/GPa  cycles
   1  -677.61037    743.381        0.3512         1.327      11
   2  -677.62469    758.316        0.3468         0.983      13
   3  -677.72003    757.561        0.0341         0.074      11
   4   -677.7208    757.759        0.0088         0.013      13

VASP's OSZICAR for Au4I5Cl3, on the final 4×3×2 k-mesh:
       N       E                     dE             d eps       ncg     rms          rms(c)
DAV:   1    -0.677686978976E+03   -0.67769E+03   -0.76174E+00  6584   0.117E+01    0.795E+00
DAV:   2    -0.677627934766E+03    0.59044E-01   -0.56667E-01  7600   0.838E+00    0.834E+00
DAV:   3    -0.677632155195E+03   -0.42204E-02   -0.99158E-02  7824   0.151E+00    0.749E+00
DAV:   4    -0.677684772267E+03   -0.52617E-01   -0.15512E-01  7984   0.527E+00    0.318E+00
DAV:   5    -0.677636770162E+03    0.48002E-01   -0.53263E-02  7048   0.331E+00    0.153E+00
DAV:   6    -0.677631893018E+03    0.48771E-02   -0.60070E-02  8480   0.135E+00    0.984E-01
DAV:   7    -0.677633345292E+03   -0.14523E-02   -0.38810E-03  7712   0.474E-01    0.821E-01
DAV:   8    -0.677632464169E+03    0.88112E-03   -0.75429E-04  7416   0.361E-01    0.667E-01
DAV:   9    -0.677632073030E+03    0.39114E-03   -0.11652E-03  8240   0.259E-01    0.394E-01
DAV:  10    -0.677631838434E+03    0.23460E-03   -0.58143E-04  8592   0.256E-01    0.169E-01
DAV:  11    -0.677631799737E+03    0.38696E-04   -0.23604E-04  7808   0.122E-01    0.643E-02
DAV:  12    -0.677631801046E+03   -0.13086E-05   -0.10071E-05  3104   0.324E-02
   1 F= -.67763180E+03 E0= -.67763180E+03  d E =-.255891E-14

Au3I5Cl, as DFT relaxed it:
P-1; a 4.479, b 10.765, c 13.110, α 74.5, β 89.1, γ 87.7
Au 2i 0.208 0.839 0.499
Au 1d 0.500 0.000 0.000
Au 2i 0.587 0.378 0.965
Au 1g 0.000 0.500 0.500
I 2i 0.838 0.017 0.365
I 2i 0.325 0.186 0.092
I 2i 0.971 0.508 0.835
I 2i 0.436 0.320 0.357
I 2i 0.746 0.311 0.632
Cl 2i 0.779 0.893 0.146
Au has 2 or 4 I/Cl at 2.31–2.75 Å.

The relaxation of Au3I5Cl on the coarser k-mesh, printed by the script:
step   energy/eV  volume/Å³  force/(eV/Å)  pressure/GPa  cycles
   1   -553.1911    585.755         0.319         1.406      11
   2  -553.21967    597.542        0.3194         1.059      12
   3  -553.27666    606.548        0.0424         -0.01      14
   4   -553.2803    607.836        0.0273        -0.021      13
   5  -553.28113    608.565        0.0123          0.03      11

VASP's OSZICAR for Au3I5Cl, on the final 5×3×2 k-mesh:
       N       E                     dE             d eps       ncg     rms          rms(c)
DAV:   1    -0.553351614134E+03   -0.55335E+03   -0.59426E+00  5526   0.110E+01    0.641E+00
DAV:   2    -0.553284150970E+03    0.67463E-01   -0.54913E-01  6736   0.973E+00    0.733E+00
DAV:   3    -0.553291637331E+03   -0.74864E-02   -0.82636E-02  6456   0.154E+00    0.733E+00
DAV:   4    -0.553324227325E+03   -0.32590E-01   -0.63149E-02  7288   0.371E+00    0.750E+00
DAV:   5    -0.553330680256E+03   -0.64529E-02   -0.54288E-01  6984   0.110E+01    0.606E+00
DAV:   6    -0.553967165910E+03   -0.63649E+00   -0.22967E+00  7520   0.156E+01    0.119E+01
DAV:   7    -0.553725159392E+03    0.24201E+00   -0.32399E-01  6240   0.505E+00    0.107E+01
DAV:   8    -0.553744297588E+03   -0.19138E-01   -0.27843E-02  6384   0.138E+00    0.107E+01
DAV:   9    -0.553737584883E+03    0.67127E-02   -0.33575E-03  7384   0.415E-01    0.108E+01
DAV:  10    -0.553644058266E+03    0.93527E-01   -0.33690E-02  7328   0.201E+00    0.105E+01
DAV:  11    -0.553649211521E+03   -0.51533E-02   -0.13041E-02  6000   0.508E-01    0.932E+00
DAV:  12    -0.553478987230E+03    0.17022E+00   -0.10098E-01  7168   0.421E+00    0.672E+00
DAV:  13    -0.553342084962E+03    0.13690E+00   -0.29725E-01  7168   0.574E+00    0.476E+00
DAV:  14    -0.553358577829E+03   -0.16493E-01   -0.32882E-02  6528   0.144E+00    0.454E+00
DAV:  15    -0.553333653664E+03    0.24924E-01   -0.73381E-03  6648   0.158E+00    0.431E+00
DAV:  16    -0.553318299327E+03    0.15354E-01   -0.16179E-02  7680   0.969E-01    0.355E+00
DAV:  17    -0.553311942824E+03    0.63565E-02   -0.32720E-03  7440   0.448E-01    0.283E+00
DAV:  18    -0.553305147531E+03    0.67953E-02   -0.53570E-03  7224   0.538E-01    0.244E+00
DAV:  19    -0.553303926372E+03    0.12212E-02   -0.10074E-03  7408   0.233E-01    0.227E+00
DAV:  20    -0.553304123898E+03   -0.19753E-03   -0.81363E-05  5712   0.679E-02    0.226E+00
DAV:  21    -0.553303465880E+03    0.65802E-03   -0.20924E-05  3512   0.755E-02    0.221E+00
DAV:  22    -0.553290909181E+03    0.12557E-01   -0.17098E-02  7392   0.169E+00    0.120E+00
DAV:  23    -0.553289703030E+03    0.12062E-02   -0.73870E-03  7664   0.540E-01    0.880E-01
DAV:  24    -0.553289201007E+03    0.50202E-03   -0.42455E-04  7536   0.233E-01    0.777E-01
DAV:  25    -0.553288957221E+03    0.24379E-03   -0.20238E-04  6616   0.978E-02    0.740E-01
DAV:  26    -0.553288646230E+03    0.31099E-03   -0.10841E-04  6528   0.124E-01    0.684E-01
DAV:  27    -0.553288159305E+03    0.48693E-03   -0.59325E-04  7336   0.277E-01    0.546E-01
DAV:  28    -0.553287870558E+03    0.28875E-03   -0.72755E-04  7368   0.305E-01    0.258E-01
DAV:  29    -0.553287790727E+03    0.79831E-04   -0.31035E-04  7264   0.190E-01    0.155E-01
DAV:  30    -0.553287788539E+03    0.21881E-05   -0.44168E-05  4608   0.449E-02
   1 F= -.55328779E+03 E0= -.55328779E+03  d E =-.293828E-16

Au3I3Cl2, as DFT relaxed it:
P-1; a 8.034, b 8.265, c 9.027, α 65.0, β 75.0, γ 70.5
Au 1a 0.000 0.000 0.000
Au 2i 0.729 0.923 0.637
Au 1c 0.000 0.500 0.000
Au 2i 0.426 0.756 0.731
I 2i 0.503 0.245 0.566
I 2i 0.013 0.375 0.321
I 2i 0.318 0.755 0.027
Cl 2i 0.752 0.725 0.039
Cl 2i 0.033 0.076 0.719
Au has 2 or 4 I/Cl at 2.29–2.67 Å.

The relaxation of Au3I3Cl2 on the coarser k-mesh, printed by the script:
step   energy/eV  volume/Å³  force/(eV/Å)  pressure/GPa  cycles
   1  -468.42669    499.289        0.3422         1.251      11
   2  -468.43353    509.335        0.3516         0.996      12
   3  -468.48147      512.1         0.152        -0.096      10
   4  -468.48317    510.383        0.0953        -0.064      11
   5  -468.49062    510.308        0.0212         0.044      11
   6  -468.49194    510.149        0.0102          0.04      11
   7  -468.49427    510.351        0.0799        -0.084      11
   8  -468.49598    507.648          0.11        -0.114      11
   9  -468.50034     506.19        0.0313         0.047      11
  10  -468.50188    505.971        0.0233         0.053      11
  11  -468.50275    507.141        0.0145         0.024      11

VASP's OSZICAR for Au3I3Cl2, on the final 3×3×3 k-mesh:
       N       E                     dE             d eps       ncg     rms          rms(c)
DAV:   1    -0.468527715305E+03   -0.46853E+03   -0.45216E+00  4648   0.142E+01    0.918E+00
DAV:   2    -0.468506020854E+03    0.21694E-01   -0.28419E-01  5632   0.703E+00    0.605E+00
DAV:   3    -0.468512090270E+03   -0.60694E-02   -0.14786E-01  6032   0.329E+00    0.153E+00
DAV:   4    -0.468506427967E+03    0.56623E-02   -0.39672E-02  5536   0.294E+00    0.720E-01
DAV:   5    -0.468507013997E+03   -0.58603E-03   -0.63118E-03  4888   0.879E-01    0.223E-01
DAV:   6    -0.468507074701E+03   -0.60703E-04   -0.89308E-04  5776   0.247E-01    0.117E-01
DAV:   7    -0.468507101601E+03   -0.26901E-04   -0.16090E-04  5296   0.122E-01    0.590E-02
DAV:   8    -0.468507092081E+03    0.95208E-05   -0.99552E-06  2464   0.660E-02    0.289E-02
DAV:   9    -0.468507089676E+03    0.24051E-05   -0.73787E-06  2072   0.426E-02
   1 F= -.46850709E+03 E0= -.46850709E+03  d E =-.810390E-13

AuICl2, as DFT relaxed it:
Pnma; a 7.391, b 8.632, c 7.521, α 90.0, β 90.0, γ 90.0
Au 4b 0.500 0.000 0.000
I 4c 0.308 0.750 0.093
Cl 8d 0.057 0.046 0.205
Au has 4 I/Cl at 2.29–2.68 Å.

The relaxation of AuICl2 on the coarser k-mesh, printed by the script:
step   energy/eV  volume/Å³  force/(eV/Å)  pressure/GPa  cycles
   1  -345.65578    536.118        0.0839        -0.684      19
   2  -345.71006     525.42        0.0866        -0.516      11
   3  -345.77031    517.002         0.079        -0.449      11
   4  -345.81638    509.769        0.0755        -0.404      11
   5  -345.85879    502.863        0.0704        -0.385      11
   6  -345.89646    495.646        0.0594        -0.334      10
   7  -345.92663     487.32        0.0439        -0.246      11
   8  -345.93756    478.121        0.0232         0.044      12
   9  -345.93858    480.557        0.0095        -0.006      11
  10  -345.93866    479.805        0.0083          0.07      11

VASP's OSZICAR for AuICl2, on the final 3×3×3 k-mesh:
       N       E                     dE             d eps       ncg     rms          rms(c)
DAV:   1    -0.346069488205E+03   -0.34607E+03   -0.48675E+00  2368   0.998E+00    0.465E+00
DAV:   2    -0.345991642357E+03    0.77846E-01   -0.45517E-01  2816   0.106E+01    0.683E+00
DAV:   3    -0.345998296000E+03   -0.66536E-02   -0.79474E-02  2696   0.153E+00    0.701E+00
DAV:   4    -0.346000225734E+03   -0.19297E-02   -0.61802E-03  3136   0.119E+00    0.737E+00
DAV:   5    -0.346018215013E+03   -0.17989E-01   -0.83453E-02  2928   0.450E+00    0.233E+00
DAV:   6    -0.346035546672E+03   -0.17332E-01   -0.59796E-02  3184   0.146E+00    0.238E+00
DAV:   7    -0.346028959363E+03    0.65873E-02   -0.15566E-03  2744   0.514E-01    0.226E+00
DAV:   8    -0.346025066162E+03    0.38932E-02   -0.11679E-03  3184   0.302E-01    0.205E+00
DAV:   9    -0.346006349758E+03    0.18716E-01   -0.14893E-02  2968   0.197E+00    0.110E+00
DAV:  10    -0.346002283126E+03    0.40666E-02   -0.14209E-02  3176   0.102E+00    0.695E-01
DAV:  11    -0.346002670593E+03   -0.38747E-03   -0.36262E-04  2672   0.168E-01    0.708E-01
DAV:  12    -0.346002393773E+03    0.27682E-03   -0.27602E-05  2112   0.955E-02    0.692E-01
DAV:  13    -0.346001081256E+03    0.13125E-02   -0.11869E-03  2920   0.492E-01    0.482E-01
DAV:  14    -0.346000674133E+03    0.40712E-03   -0.99762E-04  3160   0.300E-01    0.337E-01
DAV:  15    -0.346000404306E+03    0.26983E-03   -0.55695E-04  3000   0.375E-01    0.170E-01
DAV:  16    -0.346000423062E+03   -0.18755E-04   -0.22407E-04  2504   0.763E-02    0.953E-02
DAV:  17    -0.346000426651E+03   -0.35895E-05   -0.30856E-05  1992   0.933E-02
   1 F= -.34600043E+03 E0= -.34600043E+03  d E =-.859714E-94

The lowest states of the two searches for Au3I4Cl, in the potential:
group  atoms  Å³/atom  meV/atom
P1        16    32.55       0.0
P1        16    32.44       2.0
P1        32    32.67       2.5
P1        32    32.71       2.6
P1        16    32.73       3.2
P1        16    32.65       3.3
P-1       16    32.26       3.9
P-1       16    31.79       4.1
P1        16    32.62       4.2
P1        16    32.55       4.2
C2/c      32    32.33       4.4
P21       16    33.11       5.1

The lowest of them:
P1; a 7.338, b 7.686, c 10.897, α 73.9, β 73.5, γ 63.9
Au 0.016 0.497 0.498
Au 0.522 0.996 0.494
Au 0.878 0.363 0.897
Au 0.157 0.124 0.085
Au 0.382 0.345 0.890
Au 0.644 0.609 0.098
I 0.128 0.125 0.606
I 0.333 0.811 0.981
I 0.916 0.864 0.383
I 0.384 0.470 0.358
I 0.956 0.412 0.214
I 0.644 0.524 0.632
I 0.067 0.601 0.789
I 0.703 0.114 0.993
Cl 0.435 0.949 0.322
Cl 0.610 0.039 0.665
Au has 2 or 4 I/Cl at 2.29–2.65 Å.

The lowest states of the two searches for Au4I5Cl, in the potential:
group  atoms  Å³/atom  meV/atom
P1        20    32.71       0.0
P1        20    32.95       2.3
P1        20    32.95       3.8
P1        20    32.75       3.9
P-1       20    32.14       4.1
P1        20    32.30       4.2
P1        20    33.51       4.7
P1        20    33.12       5.6
P1        20    32.40       5.7
P21       20    32.36       6.3
P1        20    32.51       6.5
P1        20    33.54       8.1

The lowest of them:
P1; a 4.336, b 11.745, c 13.215, α 80.2, β 87.7, γ 80.6
Au 0.852 0.870 0.994
Au 0.844 0.652 0.504
Au 0.800 0.382 0.013
Au 0.361 0.149 0.502
Au 0.450 0.191 0.985
Au 0.212 0.557 0.024
Au 0.784 0.297 0.560
Au 0.941 0.999 0.445
I 0.536 0.551 0.661
I 0.151 0.751 0.346
I 0.764 0.030 0.114
I 0.938 0.707 0.877
I 0.979 0.458 0.427
I 0.724 0.845 0.581
I 0.586 0.130 0.686
I 0.158 0.161 0.316
I 0.107 0.335 0.849
I 0.511 0.429 0.180
Cl 0.149 0.980 0.882
Cl 0.557 0.761 0.108
Au has 2 or 4 I/Cl at 2.29–2.64 Å.

The lowest states of the two searches for Au4I7Cl, in the potential:
group  atoms  Å³/atom  meV/atom
P21       24    32.93       0.0
P1        24    32.99       0.5
P1        24    33.10       0.8
P1        24    33.18       2.7
C2        24    33.27       3.1
Cc        24    32.65       7.0
P-1       24    32.76       7.5
P1        24    32.73       7.5
P1        24    32.73       7.6
P1        12    32.76       7.7
P-1       24    32.74       7.7
P-1       24    32.68       8.3

The lowest of them:
P21; a 6.800, b 17.248, c 6.824, α 90.0, β 99.1, γ 90.0
Au 2a 0.047 0.310 0.546
Au 2a 0.461 0.064 0.962
Au 2a 0.520 0.186 0.494
Au 2a 0.053 0.436 0.053
I 2a 0.183 0.070 0.185
I 2a 0.315 0.305 0.308
I 2a 0.340 0.443 0.837
I 2a 0.268 0.186 0.746
I 2a 0.838 0.431 0.341
I 2a 0.828 0.305 0.828
I 2a 0.706 0.067 0.700
Cl 2a 0.746 0.185 0.273
Au has 4 or 5 I/Cl at 2.32–3.12 Å.

The lowest states of the two searches for Au3I5Cl, in the potential:
group  atoms  Å³/atom  meV/atom
P-1       18    32.54       0.0
P-1       18    32.43       1.0
P-1       18    32.91       1.2
P-1       18    32.50       1.4
P1        18    32.41       1.7
P-1       18    32.33       1.8
P1        18    32.57       3.2
P1        18    32.57       3.4
P1        18    32.75       3.4
P-1       18    32.67       7.2
P1        18    32.66       7.3
P-1       18    32.55       7.7

The lowest of them:
P-1; a 4.401, b 10.660, c 12.968, α 74.6, β 88.9, γ 87.1
Au 2i 0.214 0.839 0.500
Au 1d 0.500 0.000 0.000
Au 2i 0.596 0.370 0.966
Au 1g 0.000 0.500 0.500
I 2i 0.840 0.016 0.364
I 2i 0.330 0.182 0.097
I 2i 0.978 0.505 0.836
I 2i 0.429 0.321 0.353
I 2i 0.725 0.313 0.629
Cl 2i 0.788 0.889 0.144
Au has 2 or 4 I/Cl at 2.29–2.73 Å; I–I contacts of 3.18 Å.

The lowest states of the two searches for Au3I3Cl2, in the potential:
group  atoms  Å³/atom  meV/atom
P-1       16    31.21       0.0
P-1       32    30.96       2.2
P-1       16    30.61       4.3
P1        32    31.29       8.9
P1        32    31.41      10.4
P1        32    30.83      11.1
P21/c     32    31.43      18.4
P1        16    31.59      19.8
P1        32    30.98      21.0
P1        32    30.80      22.9
P1        16    30.92      23.5
P1        32    31.23      23.8

The lowest of them:
P-1; a 7.990, b 8.303, c 8.996, α 64.5, β 76.5, γ 68.6
Au 1a 0.000 0.000 0.000
Au 2i 0.721 0.934 0.629
Au 1c 0.000 0.500 0.000
Au 2i 0.414 0.769 0.708
I 2i 0.476 0.252 0.578
I 2i 0.012 0.370 0.321
I 2i 0.316 0.747 0.008
Cl 2i 0.755 0.738 0.029
Cl 2i 0.003 0.098 0.721
Au has 2 or 4 I/Cl at 2.28–2.62 Å.

The lowest states of the two searches for Au2I2Cl, in the potential:
group  atoms  Å³/atom  meV/atom
P-1       20    30.88       0.0
P-1       10    30.62       2.6
P-1       10    31.07       4.4
P1        20    30.91       5.1
P1        20    30.83       5.3
P-1       10    31.01       5.5
P-1       10    31.04       5.5
P1        30    31.25       6.4
P1        20    31.09       7.2
P-1       20    31.02       8.5
P-1       10    29.27       9.1
P1        30    31.34      10.2

The lowest of them:
P-1; a 8.509, b 9.009, c 9.040, α 101.2, β 101.4, γ 108.8
Au 2i 0.988 0.818 0.328
Au 2i 0.693 0.012 0.759
Au 1d 0.500 0.000 0.000
Au 1a 0.000 0.000 0.000
Au 1g 0.000 0.500 0.500
Au 1h 0.500 0.500 0.500
I 2i 0.381 0.196 0.508
I 2i 0.214 0.244 0.946
I 2i 0.282 0.738 0.027
I 2i 0.140 0.821 0.605
Cl 2i 0.133 0.502 0.303
Cl 2i 0.415 0.565 0.721
Au has 2 or 4 I/Cl at 2.29–2.63 Å.

The lowest states of the two searches for Au4I5Cl3, in the potential:
group  atoms  Å³/atom  meV/atom
P-1       24    30.97       0.0
P1        24    30.94       0.3
P1        24    31.29       0.5
P1        24    31.08       0.6
P-1       24    31.30       0.9
P1        24    31.08       1.0
P1        24    31.29       1.0
P1        24    31.10       1.0
P1        24    31.26       1.1
P1        24    31.07       2.3
P-1       24    31.39       2.4
P1        12    32.29       3.5

The lowest of them:
P-1; a 7.053, b 8.413, c 12.732, α 90.0, β 100.3, γ 90.6
Au 1b 0.000 0.000 0.500
Au 2i 0.495 0.252 0.996
Au 1c 0.000 0.500 0.000
Au 2i 0.499 0.251 0.500
Au 1g 0.000 0.500 0.500
Au 1a 0.000 0.000 0.000
I 2i 0.794 0.131 0.122
I 2i 0.702 0.376 0.373
I 2i 0.169 0.022 0.333
I 2i 0.292 0.131 0.627
I 2i 0.192 0.370 0.872
Cl 2i 0.851 0.483 0.645
Cl 2i 0.640 0.233 0.850
Cl 2i 0.356 0.272 0.145
Au has 2 or 4 I/Cl at 2.29–2.63 Å.

The lowest states of the two searches for Au5I8Cl2, in the potential:
group  atoms  Å³/atom  meV/atom
P-1       30    32.37       0.0
P-1       30    32.46       0.4
P1        30    32.41       0.6
P1        30    32.42       1.0
P1        30    32.44       1.1
P1        30    32.46       1.2
P-1       15    32.58       4.4
P21/m     30    31.93       6.0
P1        30    32.30       7.0
P-1       15    31.97       7.3
P1        30    32.57       7.4
P1        15    32.59       7.5

The lowest of them:
P-1; a 8.133, b 10.304, c 12.861, α 105.1, β 106.9, γ 97.3
Au 1b 0.000 0.000 0.500
Au 1f 0.500 0.000 0.500
Au 2i 0.199 0.202 0.298
Au 2i 0.705 0.200 0.304
Au 2i 0.408 0.398 0.102
Au 2i 0.898 0.405 0.098
I 2i 0.328 0.631 0.106
I 2i 0.279 0.968 0.296
I 2i 0.034 0.832 0.988
I 2i 0.511 0.835 0.902
I 2i 0.758 0.954 0.218
I 2i 0.930 0.236 0.508
I 2i 0.883 0.565 0.698
I 2i 0.641 0.443 0.387
Cl 2i 0.541 0.784 0.426
Cl 2i 0.154 0.381 0.824
Au has 2 or 4 I/Cl at 2.29–2.63 Å.
